# A search for spin spirals for F1-38: ZnFeNiI6

Its self-consistent runs, the preliminary ones and those for corrections included. Energies and band edges depend on the cutoff and k-points, and different programs and functionals share no zero. A gap that is reported also takes in k-points off these meshes
| Program | Functional | Cutoff (eV) | Cell | Å³/atom | k-points | Energy (eV) | Band edges on its mesh (eV) | Pressure (GPa) | Largest force (eV/Å) |
| --- | --- | --- | --- | --- | --- | --- | --- | --- | --- |
| Our DFT code | r2scan+rvv10 (spin) | 500 | Zn4Ni4Fe4I24 | 33.235 | 27 | −235253.22278 | 6.4018 6.9992 | −0.248 | 0.0585 |
| Our DFT code | r2scan+rvv10 (spin) | 500 | Zn2Ni2Fe2I12 | 33.235 | 43 | −117626.39780 |  | −0.260 | 0.0633 |
| Our DFT code | r2scan+rvv10 (spin) | 500 | Zn2Ni2Fe2I12 | 33.235 | 43 | −117626.57494 | 6.5400 6.9844 | −0.198 | 0.0501 |
| Our DFT code | r2scan+rvv10 (spin) | 500 | Zn2Ni2Fe2I12 | 33.235 | 43 | −117626.54200 | 6.5080 6.9597 | −0.197 | 0.0604 |
| Our DFT code | r2scan+rvv10 (spin) | 500 | Zn4Ni4Fe4I24 | 33.235 | 36 | −235253.19494 | 6.4074 7.1274 | −0.259 | 0.0534 |
| Our DFT code | r2scan+rvv10 (spin) | 500 | Zn4Ni4Fe4I24 | 33.235 | 27 | −235253.21530 | 6.4015 7.0001 | −0.243 | 0.0435 |
| Our DFT code | r2scan+rvv10 (spin) | 500 | Zn2Ni2Fe2I12 | 33.235 | 43 | −117626.57690 | 6.4910 6.9789 | −0.202 | 0.0569 |
| Our DFT code | r2scan+rvv10 (spin) | 500 | Zn4Ni4Fe4I24 | 33.235 | 36 | −235253.13472 | 6.5003 7.0285 | −0.217 | 0.0527 |
| Our DFT code | r2scan+rvv10 (spin) | 500 | Zn4Ni4Fe4I24 | 33.235 | 36 | −235253.11610 | 6.4970 6.9960 | −0.204 | 0.0592 |
| Our DFT code | r2scan+rvv10 (spin) | 500 | Zn4Ni4Fe4I24 | 33.235 | 27 | −235253.21557 | 6.3984 6.9996 | −0.243 | 0.0576 |
| Our DFT code | r2scan+rvv10 (spin) | 500 | Zn4Ni4Fe4I24 | 33.235 | 27 | −235253.21265 | 6.4000 6.9981 | −0.241 | 0.0581 |
| Our DFT code | r2scan+rvv10 (spin) | 500 | Zn4Ni4Fe4I24 | 33.235 | 27 | −235253.20681 | 6.4495 6.9758 | −0.202 | 0.0315 |
| Our DFT code | r2scan+rvv10 (spin) | 500 | Zn2Ni2Fe2I12 | 33.235 | 43 | −117626.60340 | 6.4494 6.9757 | −0.202 | 0.0315 |
| Our DFT code | r2scan+rvv10 (spin) | 500 | Zn4Ni4Fe4I24 | 33.235 | 36 | −235253.20680 | 6.4495 6.9755 | −0.202 | 0.0315 |
| Our DFT code | r2scan+rvv10 (spin) | 500 | Zn4Ni4Fe4I24 | 33.235 | 27 | −235253.20818 | 6.3958 6.9991 | −0.238 | 0.0446 |
| Our DFT code | r2scan+rvv10 (spin) | 500 | Zn4Ni4Fe4I24 | 33.235 | 25 | −235253.14993 | 6.5402 6.9843 | −0.198 | 0.0501 |
| Our DFT code | r2scan+rvv10 (spin) | 500 | Zn4Ni4Fe4I24 | 33.235 | 37 | −235253.22281 | 6.4017 6.9992 | −0.248 | 0.0585 |
